# The study of a defect in HSE06 for F1-1: Cs3K4Hg9Au2Cl27

Its self-consistent runs, the preliminary ones and those for corrections included. Energies and band edges depend on the cutoff and k-points, and different programs and functionals share no zero. A gap that is reported also takes in k-points off these meshes
| Program | Functional | Cutoff (eV) | Cell | Å³/atom | k-points | Energy (eV) | Band edges on its mesh (eV) | Pressure (GPa) | Largest force (eV/Å) |
| --- | --- | --- | --- | --- | --- | --- | --- | --- | --- |
| Our DFT code | r2scan+rvv10 | 500 | Cs3K4Hg9Au2Cl27 | 28.818 | 7 | −203253.09066 | 3.2846 5.9945 | −0.002 | 0.0443 |
| Our DFT code | r2scan+rvv10 | 500 | Cs3K4Hg9Au2Cl27 | 28.771 | 7 | −203253.09477 | 3.3095 6.0015 | 0.000 | 0.0047 |
| Our DFT code | r2scan+rvv10 | 500 | Cs3K4Hg9Au2Cl27 | 28.771 | 19 | −203253.09491 | 3.3103 6.0015 | 0.000 | 0.0048 |
| Our DFT code | r2scan (the frozen core as stored) | 500 | Cs3K4Hg9Au2Cl27 | 28.771 | 7 | −203315.19051 | 3.3195 6.0367 | 0.809 | 0.0196 |
| Our DFT code | r2scan (the frozen core as stored) | 500 | Cs3K4Hg9Au2Cl27 | 28.771 | 19 | −203315.19065 | 3.3196 6.0367 | 0.809 | 0.0196 |
| Our DFT code | r2scan (the frozen core as stored) | 500 | Cs3K4Hg9Au2Cl27 | 28.771 | 19 | −203315.19065 | 3.3196 6.0367 |  |  |
| Our DFT code | hse06 (the frozen core as stored) | 500 | Cs3K4Hg9Au2Cl27 | 28.771 | 3 | −203048.66745 | 2.8073 6.3738 |  |  |
| Our DFT code | r2scan (the frozen core as stored) | 500 | Cs3K4Hg9Au2Cl27 | 28.771 | 10 | −203315.19061 | 3.3296 6.0367 | 0.809 | 0.0196 |
| VASP | r2scan | 330 | Cs3K4Hg9Au2Cl27 | 28.771 | 10 | −861.28626 |  | 0.880 | 0.0926 |
| VASP | r2scan+rvv10 | 330 | Cs3K4Hg9Au2Cl27 | 28.771 | 10 | −850.09129 |  | 0.146 | 0.1177 |
| Our DFT code | r2scan | 500 | Cs3K4Hg9Au2Cl27 | 28.771 | 7 | −203315.23858 | 3.3233 6.0427 | 0.827 | 0.0149 |
| Our DFT code | r2scan | 500 | Cs3K4Hg9Au2Cl27 | 28.771 | 19 | −203315.23871 | 3.3236 6.0427 | 0.826 | 0.0148 |
| Our DFT code | r2scan | 500 | Cs3K4Hg9Au2Cl27 | 28.771 | 7 | −203315.23858 | 3.3233 6.0427 |  |  |
| Our DFT code | r2scan | 500 | Cs3K4Hg9Au2Cl27 | 28.771 | 10 | −203315.23868 | 3.3136 6.0427 |  |  |

Its other runs
| Program | Run | Functional | Cutoff or basis | Atoms | k-mesh | Charge | Energy (eV) | Levels round the gap (eV) |
| --- | --- | --- | --- | --- | --- | --- | --- | --- |
| VASP | supercell | pbesol | 300 eV | 90 | one point |  | −237.93637 | −0.457 −0.452 1.980 2.299 |
| VASP | supercell | pbesol | 300 eV | 89 | one point | +1 | −235.44731 | −0.542 −0.514 1.923 2.209 |
| VASP | supercell | pbesol | 300 eV | 89 | one point | +1 | −235.62706 | −0.545 −0.523 1.918 2.189 |
| VASP | supercell | pbesol | 300 eV | 89 | one point | +1 | −235.52306 | −0.544 −0.522 1.895 2.175 |
| VASP | supercell | pbesol | 300 eV | 89 | one point | -1 | −233.09817 | −0.252 0.415 1.937 2.181 |
| VASP | supercell | pbesol | 300 eV | 89 | one point |  | −233.77365 | −0.544 1.783 2.091 2.189; −0.558 −0.539 1.820 2.129 |
| VASP | supercell | pbesol | 300 eV | 89 | one point |  | −233.93916 | −0.532 0.860 1.988 2.218; −0.540 −0.528 1.254 2.009 |
| VASP | supercell | pbesol | 300 eV | 89 | one point |  | −233.77265 | −0.544 1.785 2.094 2.189; −0.558 −0.539 1.821 2.131 |
| VASP | supercell | r2scan+rvv10 | 330 eV | 90 | one point |  | −1700.21687 | −0.777 −0.767 2.039 2.325 |
| VASP | supercell | r2scan+rvv10 | 330 eV | 89 | one point | +1 | −1693.51508 | −0.864 −0.825 1.970 2.239 |
| VASP | supercell | r2scan+rvv10 | 330 eV | 89 | one point | -1 | −1691.29112 | −0.408 0.270 1.987 2.211 |
| VASP | supercell | r2scan+rvv10 | 330 eV | 89 | one point |  | −1692.06019 | −0.836 0.543 2.046 2.256; −0.853 −0.831 1.324 2.074 |
| VASP | supercell | pbesol | 300 eV | 90 | one point |  | −237.93527 | −0.460 −0.453 1.980 2.295 |
| VASP | supercell | hse06 | 330 eV | 89 | one point | +1 | −269.41293 | −1.339 −1.293 2.358 2.631 |
| VASP | supercell | hse06 | 330 eV | 90 | one point |  | −272.33218 | −1.243 −1.231 2.421 2.709 |
| VASP | supercell | hse06 | 330 eV | 89 | one point |  | −267.69236 | −1.300 0.386 2.431 2.636; −1.317 −1.293 1.699 2.469 |
| VASP | supercell | hse06 | 330 eV | 89 | one point | -1 | −266.82185 | −0.929 0.059 2.368 2.586 |
